# A pull to the peak of the stress for S1: RbYbAu3

Its self-consistent runs, the preliminary ones and those for corrections included. Energies and band edges depend on the cutoff and k-points, and different programs and functionals share no zero
| Program | Functional | Cutoff (eV) | Cell | Å³/atom | k-points | Energy (eV) | Pressure (GPa) | Largest force (eV/Å) |
| --- | --- | --- | --- | --- | --- | --- | --- | --- |
| Our DFT code | r2scan+rvv10 | 500 | Rb2Yb2Au6 | 25.342 | 36 | −113127.60247 | −0.014 | 0.0093 |
| Our DFT code | r2scan+rvv10 | 500 | Rb2Yb2Au6 | 25.342 | 80 | −113127.60184 | −0.007 | 0.0286 |
| Our DFT code | r2scan+rvv10 | 500 | Rb2Yb2Au6 | 25.453 | 56 | −113127.59319 | −0.328 | 0.0014 |
| Our DFT code | r2scan+rvv10 | 500 | Rb2Yb2Au6 | 25.735 | 56 | −113127.58132 | −1.002 | 0.0015 |
| Our DFT code | r2scan+rvv10 | 500 | Rb2Yb2Au6 | 25.678 | 56 | −113127.59004 | −0.636 | 0.0015 |
| Our DFT code | r2scan+rvv10 | 500 | Rb2Yb2Au6 | 25.436 | 56 | −113127.59372 | −0.229 | 0.0015 |
| Our DFT code | r2scan+rvv10 | 500 | Rb2Yb2Au6 | 25.437 | 56 | −113127.59372 | −0.236 | 0.0017 |
| Our DFT code | r2scan+rvv10 | 500 | Rb2Yb2Au6 | 25.706 | 56 | −113127.51427 | −0.828 | 0.0017 |
| Our DFT code | r2scan+rvv10 | 500 | Rb2Yb2Au6 | 25.717 | 56 | −113127.51461 | −0.947 | 0.0010 |
| Our DFT code | r2scan+rvv10 | 500 | Rb2Yb2Au6 | 25.706 | 56 | −113127.51471 | −0.909 | 0.0003 |
| Our DFT code | r2scan+rvv10 | 500 | Rb2Yb2Au6 | 26.027 | 56 | −113127.26444 | −1.426 | 0.0002 |
| Our DFT code | r2scan+rvv10 | 500 | Rb2Yb2Au6 | 26.184 | 56 | −113127.26728 | −1.826 | 0.0007 |
| Our DFT code | r2scan+rvv10 | 500 | Rb2Yb2Au6 | 26.175 | 56 | −113127.26738 | −1.794 | 0.0003 |
| Our DFT code | r2scan+rvv10 | 500 | Rb2Yb2Au6 | 26.611 | 56 | −113126.87375 | −2.188 | 0.0077 |
| Our DFT code | r2scan+rvv10 | 500 | Rb2Yb2Au6 | 26.769 | 56 | −113126.87634 | −2.554 | 0.0108 |
| Our DFT code | r2scan+rvv10 | 500 | Rb2Yb2Au6 | 26.753 | 56 | −113126.87647 | −2.523 | 0.0098 |
| Our DFT code | r2scan+rvv10 | 500 | Rb2Yb2Au6 | 27.305 | 56 | −113126.37968 | −2.815 | 0.0077 |
| Our DFT code | r2scan+rvv10 | 500 | Rb2Yb2Au6 | 27.432 | 56 | −113126.38069 | −3.048 | 0.0024 |
| Our DFT code | r2scan+rvv10 | 500 | Rb2Yb2Au6 | 28.095 | 56 | −113125.82841 | −3.206 | 0.0012 |
| Our DFT code | r2scan+rvv10 | 500 | Rb2Yb2Au6 | 28.739 | 56 | −113125.26793 | −2.959 | 0.0026 |
| Our DFT code | r2scan+rvv10 | 500 | Rb2Yb2Au6 | 28.943 | 56 | −113125.27303 | −3.003 | 0.0018 |
| Our DFT code | r2scan+rvv10 | 500 | Rb2Yb2Au6 | 29.087 | 56 | −113125.27431 | −2.908 | 0.0098 |
| Our DFT code | r2scan+rvv10 | 500 | Rb2Yb2Au6 | 27.766 | 56 | −113126.10835 | −3.163 | 0.0080 |
| Our DFT code | r2scan+rvv10 | 500 | Rb2Yb2Au6 | 28.591 | 56 | −113125.54420 | −3.184 | 0.0010 |
| Our DFT code | r2scan+rvv10 | 500 | Rb2Yb2Au6 | 28.528 | 56 | −113125.54499 | −3.162 | 0.0034 |
